# Phonons of Cs3Tl2Cl9 in DFT: CsRbTlCoCl6

Calculated with VASP (r²SCAN+rVV10) and phonopy.

## The displacements

| Run | Atom | Displacement (Å) | Energy above the undisplaced cell (meV) | Restoring force over displacement (eV/Å²) | Electronic steps |
| --- | --- | --- | --- | --- | --- |
| 1 | Cl 1 | −0.0100 0.0173 0.0000 | 0.61 | 2.460 | 9 |
| 2 | Cl 1 | 0.0090 −0.0052 0.0171 | 0.56 | 3.398 | 9 |
| 3 | Cl 13 | 0.0200 0.0000 0.0000 | 0.23 | 2.652 | 9 |
| 4 | Cl 13 | −0.0100 0.0173 0.0000 | 0.41 | 2.687 | 9 |
| 5 | Cl 13 | 0.0090 −0.0052 0.0171 | 0.47 | 2.426 | 9 |
| 6 | Cs 37 | −0.0100 0.0173 0.0000 | 0.25 | 1.471 | 9 |
| 7 | Cs 37 | 0.0090 −0.0052 0.0171 | 0.32 | 1.408 | 9 |
| 8 | Tl 49 | 0.0090 −0.0052 0.0171 | 1.56 | 8.216 | 9 |
| 9 | Cl 1 | 0.0100 −0.0173 0.0000 | 0.38 | 2.526 | 9 |
| 10 | Cl 1 | −0.0090 0.0052 −0.0171 | 0.75 | 3.205 | 9 |
| 11 | Cl 13 | −0.0200 0.0000 0.0000 | 0.83 | 2.617 | 9 |
| 12 | Cl 13 | 0.0100 −0.0173 0.0000 | 0.65 | 2.643 | 9 |
| 13 | Cl 13 | −0.0090 0.0052 −0.0171 | 0.51 | 2.431 | 9 |
| 14 | Cs 37 | 0.0100 −0.0173 0.0000 | 0.34 | 1.485 | 9 |
| 15 | Cs 37 | −0.0090 0.0052 −0.0171 | 0.25 | 1.422 | 9 |
| 16 | Tl 49 | −0.0090 0.0052 −0.0171 | 1.72 | 8.180 | 9 |

## The run that the report quotes

```
DAV:   3    -0.103345054779E+04   -0.51662E-03   -0.36210E-02   992   0.683E-01    0.308E+00
DAV:   4    -0.103345240978E+04   -0.18620E-02   -0.17246E-02   840   0.409E-01    0.490E-01
DAV:   5    -0.103345292794E+04   -0.51816E-03   -0.24548E-03  1000   0.218E-01    0.848E-02
DAV:   6    -0.103345295790E+04   -0.29954E-04   -0.12126E-04   912   0.496E-02    0.516E-02
DAV:   7    -0.103345299894E+04   -0.41042E-04   -0.86442E-05   984   0.327E-02    0.125E-02
DAV:   8    -0.103345300110E+04   -0.21581E-05   -0.52402E-06   536   0.105E-02    0.702E-03
DAV:   9    -0.103345300177E+04   -0.67255E-06   -0.27403E-06   432   0.713E-03
   1 F= -.10334530E+04 E0= -.10334530E+04  d E =-.201615E-75
```

```
  FREE ENERGIE OF THE ION-ELECTRON SYSTEM (eV)
  ---------------------------------------------------
  free  energy   TOTEN  =     -1033.45300177 eV

  energy  without entropy=    -1033.45300177  energy(sigma->0) =    -1033.45300177
 POSITION                                       TOTAL-FORCE (eV/Angst)
 -----------------------------------------------------------------------------------
      4.36294      3.68126      1.50894         0.008308     -0.002043      0.014634
     10.73907      7.36252      7.54468         0.008882      0.000180     -0.001520
      7.38272      1.93779      1.50894         0.012465     -0.018668      0.018668
      1.00659      5.61905      7.54468        -0.004771      0.008425     -0.002278
      7.38272      5.42473      1.50894         0.006490      0.004697      0.016598
      7.38272     -1.93779      7.54468        -0.004992     -0.007769     -0.001613
      2.01319      0.00000      4.52681        -0.008204      0.000154     -0.001975
      8.38932      3.68126     10.56256        -0.012920      0.001475      0.000883
     11.74566      1.74347      4.52681         0.004191     -0.007191     -0.002560
      5.36954      5.42473     10.56256         0.005418     -0.009498      0.001630
      5.36954      9.30031      4.52681         0.004349      0.007111     -0.002348
      5.36954      1.93779     10.56256         0.003794      0.007478      0.000973
     11.66238     -1.96846     10.62146         0.033425      0.043730      0.018160
     -1.08988      5.39406      4.58571         0.013903      0.014571     -0.004096
     15.00193      0.04037     10.62146        -0.011583      0.004273     -0.002196
      2.24968      7.40289      4.58571        -0.019656      0.005444     -0.003312
     11.59246      1.92809     10.62146         0.046129     -0.086601      0.038877
     -1.15980      9.29061      4.58571         0.004615     -0.019341     -0.003864
     13.84214      1.96846      7.48578        -0.013085     -0.015181     -0.000675
      1.08988      9.33098      1.45003        -0.013947     -0.012225      0.004489
     10.50258     -0.04037      7.48578         0.019950     -0.006001     -0.002184
     -2.24968      7.32215      1.45003         0.018651     -0.005686      0.003950
     13.91206     -1.92809      7.48578        -0.003724      0.019152      0.000849
      1.15980      5.43443      1.45003        -0.005442      0.019824      0.004199
      7.53593      5.60935      7.60359        -0.005503     -0.019577     -0.003723
      1.15980      1.92809      1.56784        -0.005818     -0.020310     -0.002327
      7.46601      1.71280      7.60359        -0.015233      0.014444     -0.004038
      7.46601      9.07532      1.56784        -0.014292      0.013747     -0.002278
      4.12645      3.72163      7.60359         0.020020      0.005559     -0.003788
     10.50258      0.04037      1.56784         0.017461      0.006721     -0.003480
     11.59246      5.43443     10.50365         0.006421      0.023350      0.001884
      5.21633      1.75317      4.46791         0.009051      0.021747     -0.001340
      5.28625     -1.71280     10.50365         0.013546     -0.013716      0.002963
      5.28625      5.64972      4.46791         0.016802     -0.016352     -0.000302
      2.24968      7.32215     10.50365        -0.020428     -0.005876      0.002689
      8.62581      3.64089      4.46791        -0.024339     -0.006530     -0.002920
      4.31635      7.36252      7.54468        -0.003590      0.001885      0.003039
     10.69248      3.68126      1.50894         0.002059      0.000644     -0.001012
      4.21796      0.05681      7.54468         0.001346     -0.004014      0.001294
      4.21796      7.41933      1.50894         0.001391     -0.003632     -0.004913
     10.59408      3.62445      7.54468         0.004118      0.001043      0.005294
      4.21796     -0.05681      1.50894        -0.000713      0.001450     -0.003007
      2.05978      3.68126     10.56256        -0.000038     -0.001523     -0.002511
      8.43591      0.00000      4.52681         0.005900     -0.002818      0.003743
      8.53430     -0.05681     10.56256         0.005347      0.004764     -0.001310
      8.53430      7.30571      4.52681        -0.001150      0.005783      0.002573
      8.53430      7.41933     10.56256        -0.002644     -0.004829     -0.003790
      2.15817      3.73807      4.52681        -0.003705     -0.003635      0.001596
     12.76128     -0.00521     11.73860        -0.089314      0.050551     -0.124382
      0.00000      7.36252      5.68578         0.000660     -0.000343      0.008816
     12.75226     -0.00000      6.38572        -0.001767      0.000930      0.004451
      0.00000      7.36252      0.34997         0.001388     -0.000773     -0.011343
     12.75226     -0.00000      2.66790         0.001096      0.000246      0.007429
      6.37613      3.68126      8.70365         0.001028      0.000367      0.007596
      6.37613      3.68126      3.36784        -0.011538      0.006846      0.029590
      0.00000      7.36252      9.40359         0.000189     -0.002458     -0.001782
 -----------------------------------------------------------------------------------
    total drift:                               -0.000038      0.000346      0.000011
```

## Frequencies at the wave vectors that the supercell holds, in THz

(0.500, 0.500, 0.500): 0.94 0.94 0.94 0.94 0.95 0.95 1.20 1.20 1.20 1.20 1.31 1.31 1.31 1.31 1.36 1.36 1.48 1.48 1.48 1.48 1.51 1.51 1.82 1.82 1.82 1.82 1.87 1.87 2.21 2.21 2.21 2.21 2.25 2.25 2.44 2.44 2.51 2.51 2.58 2.58 2.58 2.58 2.91 2.91 3.21 3.21 3.21 3.21 3.32 3.32 3.50 3.50 3.50 3.50 4.06 4.06 4.13 4.13 4.13 4.13 4.43 4.43 4.43 4.43 5.19 5.19 5.19 5.19 5.72 5.72 6.80 6.80 7.48 7.48 7.48 7.48 8.08 8.08 8.08 8.08 8.12 8.12 8.20 8.20

Further known sources of error: the mesh of k-points or wave vectors.
